# The study of a defect in HSE06 for S1: Ba2AuF7

Its self-consistent runs, the preliminary ones and those for corrections included. Energies and band edges depend on the cutoff and k-points, and different programs and functionals share no zero. A gap that is reported also takes in k-points off these meshes
| Program | Functional | Cutoff (eV) | Cell | Å³/atom | k-points | Energy (eV) | Band edges on its mesh (eV) | Pressure (GPa) | Largest force (eV/Å) |
| --- | --- | --- | --- | --- | --- | --- | --- | --- | --- |
| Our DFT code | r2scan+rvv10 | 500 | Ba4Au2F14 | 16.204 | 13 | −61521.89259 | 4.6826 6.9388 | −0.173 | 0.0650 |
| Our DFT code | r2scan+rvv10 | 500 | Ba4Au2F14 | 16.191 | 13 | −61521.89325 | 4.6965 6.9824 | 0.005 | 0.0027 |
| Our DFT code | r2scan+rvv10 | 500 | Ba4Au2F14 | 16.191 | 39 | −61521.89327 | 4.7005 6.9750 | 0.005 | 0.0027 |
| Our DFT code | r2scan (the frozen core as stored) | 500 | Ba4Au2F14 | 16.191 | 13 | −61541.60464 | 4.7114 6.9964 | 1.232 | 0.0192 |
| Our DFT code | r2scan (the frozen core as stored) | 500 | Ba4Au2F14 | 16.191 | 39 | −61541.60466 | 4.7155 6.9893 | 1.232 | 0.0193 |
| Our DFT code | r2scan (the frozen core as stored) | 500 | Ba4Au2F14 | 16.191 | 39 | −61541.60466 | 4.7155 6.9893 |  |  |
| Our DFT code | hse06 (the frozen core as stored) | 500 | Ba4Au2F14 | 16.191 | 13 | −61453.03859 | 3.6958 7.5376 |  |  |
| Our DFT code | r2scan (the frozen core as stored) | 500 | Ba4Au2F14 | 16.191 | 21 | −61541.60465 | 4.7155 6.9822 | 1.232 | 0.0193 |
| VASP | r2scan | 420 | Ba4Au2F14 | 16.191 | 21 | −310.48080 |  | −2.205 | 0.1765 |
| VASP | r2scan+rvv10 | 420 | Ba4Au2F14 | 16.191 | 21 | −305.55610 |  | −3.266 | 0.2018 |
| Our DFT code | r2scan | 500 | Ba4Au2F14 | 16.191 | 13 | −61541.60041 | 4.7116 6.9962 | 1.236 | 0.0158 |
| Our DFT code | r2scan | 500 | Ba4Au2F14 | 16.191 | 39 | −61541.60043 | 4.7156 6.9890 | 1.237 | 0.0158 |
| Our DFT code | r2scan | 500 | Ba4Au2F14 | 16.191 | 13 | −61541.60041 | 4.7116 6.9962 |  |  |
| Our DFT code | r2scan | 500 | Ba4Au2F14 | 16.191 | 18 | −61541.60038 | 4.7156 6.9890 |  |  |

Its other runs
| Program | Run | Functional | Cutoff or basis | Atoms | k-mesh | Charge | Energy (eV) | Levels round the gap (eV) |
| --- | --- | --- | --- | --- | --- | --- | --- | --- |
| VASP | supercell | pbesol | 300 eV | 80 | one point |  | −395.38713 | −0.238 −0.195 1.514 1.518 |
| VASP | supercell | pbesol | 300 eV | 80 | one point | -1 | −388.73442 | −0.399 −0.163 1.256 1.299 |
| VASP | supercell | pbesol | 300 eV | 80 | one point | -1 | −388.72318 | −0.399 −0.157 1.264 1.295 |
| VASP | supercell | pbesol | 300 eV | 80 | one point | +1 | −387.54715 | −0.848 −0.813 −0.803 1.375 |
| VASP | supercell | pbesol | 300 eV | 80 | one point | +1 | −387.54603 | −0.847 −0.813 −0.804 1.372 |
| VASP | supercell | pbesol | 300 eV | 80 | one point | +1 | −387.52478 | −0.844 −0.805 −0.796 1.375 |
| VASP | supercell | pbesol | 300 eV | 80 | one point | +1 | −387.69101 | −0.857 −0.831 1.379 1.392; −0.800 −0.760 −0.725 −0.688 |
| VASP | supercell | pbesol | 300 eV | 80 | one point |  | −388.34687 | −0.736 −0.669 1.319 1.341; −0.631 −0.572 −0.530 1.319 |
| VASP | supercell | pbesol | 300 eV | 80 | one point |  | −388.34601 | −0.731 −0.664 1.324 1.337; −0.627 −0.567 −0.524 1.324 |
| VASP | supercell | r2scan+rvv10 | 420 eV | 80 | one point |  | −1222.36403 | −0.764 −0.730 1.306 1.308 |
| VASP | supercell | r2scan+rvv10 | 420 eV | 80 | one point | -1 | −1196.20472 | −0.944 −0.686 1.030 1.077 |
| VASP | supercell | r2scan+rvv10 | 420 eV | 80 | one point | +1 | −1193.90935 | −1.440 −1.406 −1.393 1.169 |
| VASP | supercell | r2scan+rvv10 | 420 eV | 80 | one point |  | −1195.33095 | −1.300 −1.225 1.111 1.123; −1.179 −1.046 −1.010 1.111 |
| VASP | supercell distorted for a carrier | pbesol | 300 eV | 80 | one point | -1 | −388.32253 | 0.151 0.895 1.137 1.254 |
| VASP | supercell distorted for a carrier | pbesol | 300 eV | 80 | one point | -1 | −387.95303 | 0.457 0.951 1.152 1.215 |
| VASP | supercell distorted for a carrier | pbesol | 300 eV | 80 | one point | -1 | −387.84646 | 0.648 0.855 1.059 1.231 |
| VASP | supercell distorted for a carrier | pbesol | 300 eV | 80 | one point | -1 | −387.86629 | 0.311 0.939 1.141 1.258 |
| VASP | supercell distorted for a carrier | pbesol | 300 eV | 80 | one point | -1 | −387.83456 | −0.004 0.606 0.933 1.104 |
| VASP | supercell distorted for a carrier | r2scan+rvv10 | 420 eV | 80 | one point | -1 | −1195.69728 | −0.205 0.580 0.900 1.028 |
| VASP | supercell distorted for a carrier | r2scan+rvv10 | 420 eV | 80 | one point | -1 | −1195.21313 | −0.042 0.725 0.927 0.998 |
| VASP | supercell | pbesol | 300 eV | 80 | one point | -1 | −388.73484 | −0.392 −0.176 1.259 1.297 |
| VASP | supercell | pbesol | 300 eV | 80 | one point | -1 | −388.73366 | −0.410 −0.155 1.250 1.302 |
| VASP | supercell | hse06 | 420 eV | 80 | one point | -1 | −462.44243 | −1.972 −1.713 1.570 1.617 |
| VASP | supercell | hse06 | 420 eV | 80 | one point |  | −468.75918 | −1.794 −1.754 1.846 1.848 |
